# Thermodynamic integration for F1-1: Ba12Zr2Ti2Si3Ge3Pb2O36

Its self-consistent runs, the preliminary ones and those for corrections included. Energies and band edges depend on the cutoff and k-points, and different programs and functionals share no zero
| Program | Functional | Cutoff (eV) | Cell | Å³/atom | k-points | Energy (eV) | Pressure (GPa) | Largest force (eV/Å) |
| --- | --- | --- | --- | --- | --- | --- | --- | --- |
| VASP | r2scan+rvv10 | 600 | Ba12Pb2Zr2Ti2Ge3Si3O36 | 14.393 | 10 | −968.31934 | −0.074 | 0.0497 |
| VASP | r2scan+rvv10 | 600 | Ba12Pb2Zr2Ti2Ge3Si3O36 | 18.939 | 6 | −942.54950 | −1.804 | 6.0437 |
| VASP | r2scan+rvv10 | 600 | Ba24Pb4Zr4Ti4Ge6Si6O72 | 16.422 | 3 | −1898.53098 | −1.654 | 6.9580 |
| VASP | r2scan+rvv10 | 600 | Ba24Pb4Zr4Ti4Ge6Si6O72 | 21.167 | 3 | −1853.86321 | −2.546 | 12.1223 |
| VASP | r2scan+rvv10 | 600 | Ba24Pb4Zr4Ti4Ge6Si6O72 | 14.459 | 2 | −1929.46586 | 1.274 | 3.6219 |
| VASP | r2scan+rvv10 | 600 | Ba12Pb2Zr2Ti2Ge3Si3O36 | 24.452 | 6 | −919.09820 | −2.631 | 8.2600 |
| VASP | r2scan+rvv10 | 600 | Ba24Pb4Zr4Ti4Ge6Si6O72 | 22.998 | 3 | −1860.01982 | −2.416 | 8.1406 |
| VASP | r2scan+rvv10 | 600 | Ba24Pb4Zr4Ti4Ge6Si6O72 | 16.234 | 3 | −1900.91706 | −1.930 | 9.1939 |
| VASP | r2scan+rvv10 | 600 | Ba24Pb4Zr4Ti4Ge6Si6O72 | 15.067 | 2 | −1914.39304 | −0.649 | 7.0805 |
| VASP | r2scan+rvv10 | 600 | Ba12Pb2Zr2Ti2Ge3Si3O36 | 19.519 | 6 | −932.73628 | −0.449 | 8.6255 |
| VASP | r2scan+rvv10 | 600 | Ba24Pb4Zr4Ti4Ge6Si6O72 | 15.516 | 3 | −1918.29991 | −2.650 | 6.4144 |
| VASP | r2scan+rvv10 | 600 | Ba24Pb4Zr4Ti4Ge6Si6O72 | 14.827 | 3 | −1927.05660 | −1.762 | 4.2222 |
| VASP | r2scan+rvv10 | 600 | Ba24Pb4Zr4Ti4Ge6Si6O72 | 14.792 | 2 | −1920.43576 | 0.160 | 5.8511 |
| VASP | r2scan+rvv10 | 600 | Ba12Pb2Zr2Ti2Ge3Si3O36 | 23.525 | 6 | −915.12632 | −4.321 | 7.4231 |
